# HSE06 under pressure for S227: MoXeO3

Its self-consistent runs, the preliminary ones and those for corrections included. Energies and band edges depend on the cutoff and k-points, and different programs and functionals share no zero. A gap that is reported also takes in k-points off these meshes
| Program | Functional | Cutoff (eV) | Cell | Å³/atom | k-points | Energy (eV) | Band edges on its mesh (eV) | Pressure (GPa) | Largest force (eV/Å) |
| --- | --- | --- | --- | --- | --- | --- | --- | --- | --- |
| Our DFT code | r2scan+rvv10 | 500 | Mo8Xe8O24 | 22.047 | 18 | −96662.51407 | 2.5579 4.0807 | −0.051 | 0.0015 |
| Our DFT code | r2scan+rvv10 | 500 | Mo8Xe8O24 | 22.269 | 18 | −96662.50873 | 2.4501 3.9785 | −0.125 | 0.0013 |
| Our DFT code | r2scan+rvv10 | 500 | Mo8Xe8O24 | 22.269 | 18 | −96662.49907 | 2.4100 4.0642 | −0.217 | 0.0012 |
| Our DFT code | r2scan+rvv10 | 500 | Mo8Xe8O24 | 22.269 | 18 | −96662.49292 | 2.4339 3.9449 | −0.300 | 0.0011 |
| Our DFT code | r2scan+rvv10 | 500 | Mo8Xe8O24 | 22.047 | 18 | −96662.51153 | 2.5522 4.0921 | −0.061 | 0.0017 |
| Our DFT code | r2scan+rvv10 | 500 | Mo8Xe8O24 | 21.610 | 18 | −96662.50383 | 2.7954 4.2642 | 0.210 | 0.0016 |
| Our DFT code | r2scan+rvv10 | 500 | Mo8Xe8O24 | 22.492 | 18 | −96662.49770 | 2.3247 3.9032 | −0.267 | 0.0019 |
| Our DFT code | r2scan+rvv10 | 500 | Mo8Xe8O24 | 21.610 | 18 | −96662.50394 | 2.7959 4.2652 | 0.215 | 0.0016 |
| Our DFT code | r2scan+rvv10 | 500 | Mo8Xe8O24 | 22.492 | 18 | −96662.49765 | 2.3243 3.9021 | −0.272 | 0.0020 |
| Our DFT code | hse06 | 500 | Mo8Xe8O24 | 22.047 | 4 | −96500.85557 | 2.1444 4.3227 |  |  |
| Our DFT code | r2scan+rvv10 | 500 | Mo8Xe8O24 | 21.610 | 6 | −96662.50314 | 2.7959 4.2652 |  |  |
| Our DFT code | r2scan+rvv10 | 500 | Mo8Xe8O24 | 22.047 | 6 | −96662.51329 | 2.5579 4.0807 |  |  |
| Our DFT code | r2scan+rvv10 | 500 | Mo8Xe8O24 | 22.492 | 6 | −96662.49682 | 2.3243 3.9021 |  |  |
| Our DFT code | hse06 | 500 | Mo8Xe8O24 | 21.610 | 4 | −96500.71380 | 2.3796 4.5204 |  |  |
| Our DFT code | hse06 | 500 | Mo8Xe8O24 | 22.047 | 4 | −96500.87652 | 2.1400 4.3374 |  |  |
| Our DFT code | hse06 | 500 | Mo8Xe8O24 | 22.492 | 4 | −96501.00995 | 1.9049 4.1601 |  |  |
